# A swap for S38: Ag4B2OF8

Its self-consistent runs, the preliminary ones and those for corrections included. Energies and band edges depend on the cutoff and k-points, and different programs and functionals share no zero. A gap that is reported also takes in k-points off these meshes
| Program | Functional | Cutoff (eV) | Cell | Å³/atom | k-points | Energy (eV) | Band edges on its mesh (eV) | Pressure (GPa) | Largest force (eV/Å) |
| --- | --- | --- | --- | --- | --- | --- | --- | --- | --- |
| Our DFT code | r2scan+rvv10 | 500 | Ag8B4O2F16 | 12.242 | 26 | −75539.42732 | 7.1372 8.5166 | −0.157 | 0.0764 |
| Our DFT code | r2scan+rvv10 | 500 | Ag8B4O2F16 | 12.222 | 26 | −75539.42902 | 7.1551 8.5355 | −0.000 | 0.0004 |
| Our DFT code | r2scan+rvv10 | 500 | Ag8B4O2F16 | 12.222 | 62 | −75539.42896 | 7.1561 8.5355 | −0.000 | 0.0004 |
| Our DFT code | r2scan+rvv10 | 500 | Ag24B12O6F48 | 12.222 | 6 | −226616.81854 | 7.2381 8.5608 | 0.731 | 0.0106 |
| Our DFT code | r2scan+rvv10 (spin) | 500 | Ag24B12O6F48 | 12.222 | 6 | −226616.81854 | 7.2381 8.5608 | 0.731 | 0.0106 |
| Our DFT code | r2scan+rvv10 (spin) | 500 | Ag24B12O6F48 | 12.222 | 6 | −226616.81854 | 7.2381 8.5608 | 0.732 | 0.0106 |
| Our DFT code | r2scan+rvv10 | 500 | Ag24B12O6F48 | 12.222 | 6 | −226616.59600 | 7.0567 8.3573 | 0.171 | 0.0100 |
| Our DFT code | r2scan+rvv10 (spin) | 500 | Ag24B12O6F48 | 12.222 | 6 | −226616.59600 | 7.0567 8.3572 | 0.171 | 0.0100 |
| Our DFT code | r2scan+rvv10 | 500 | Ag24B12O6F48 | 12.222 | 6 | −226616.59625 | 7.0531 8.3555 | 0.165 | 0.0053 |
| Our DFT code | r2scan+rvv10 (spin) | 500 | Ag24B12O6F48 | 12.222 | 6 | −226616.59625 | 7.0531 8.3555 | 0.165 | 0.0052 |
| Our DFT code | r2scan+rvv10 | 500 | Ag8B4O2F16 | 12.222 | 41 | −75539.42901 | 7.1551 8.5355 | −0.000 | 0.0004 |
| Our DFT code | r2scan+rvv10 | 500 | Ag8B4O2F16 | 12.222 | 26 | −75539.42902 | 7.1551 8.5355 |  |  |
| Our DFT code | r2scan+rvv10 | 500 | Ag8B4O2F16 | 12.222 | 14 | −75539.42891 | 7.1525 8.5355 | −0.001 | 0.0004 |
| Our DFT code | r2scan+rvv10 | 500 | Ag24B12O6F48 | 12.222 | 14 | −226616.81868 | 7.2372 8.5608 | 0.732 | 0.0105 |
| Our DFT code | r2scan+rvv10 | 500 | Ag24B12O6F48 | 12.222 | 6 | −226618.28618 | 7.1521 8.5350 | 0.000 | 0.0115 |
| Our DFT code | r2scan+rvv10 | 500 | Ag24B12O6F48 | 12.222 | 14 | −226618.28645 | 7.1547 8.5350 | 0.001 | 0.0115 |
